# Thermal expansion and heat capacity: Fr5Hg, polymorph S8

Fr5Hg is treated as an alloy, with no charges.

Thermal expansion and heat capacity of polymorph S8, from harmonic phonons in PET-MAD
| T (K) | Heat capacity at a fixed cell (J/(K mol of atoms)) | Vibrational entropy (J/(K mol of atoms)) |
| --- | --- | --- |
| 50 | 21.78 | 25.56 |
| 100 | 23.93 | 41.55 |
| 150 | 24.37 | 51.35 |
| 200 | 24.53 | 58.39 |
| 250 | 24.61 | 63.87 |
| 300 | 24.65 | 68.36 |
| 350 | 24.67 | 72.16 |
| 400 | 24.69 | 75.46 |
| 450 | 24.70 | 78.37 |
| 500 | 24.71 | 80.97 |
| 600 | 24.72 | 85.48 |
| 700 | 24.72 | 89.29 |
| 800 | 24.73 | 92.59 |
| 900 | 24.73 | 95.50 |
| 1000 | 24.73 | 98.11 |

Limits and warnings
Polymorph S8's thermal expansion couldn't be calculated. It has atoms that moved by 0.20 Å under one sign of the yz strain and 0.05 Å under the other, and so fell into another minimum, which spoils the derivatives with strain.
For these phonons DFT's structure of S8 was relaxed afresh in PET-MAD, which changed it by 9.9% in volume and up to 1.13 Å in an atom's place. The phonons are those of the result, which can differ from the search's structure too.
With the force constants interpolated between the supercell's own wave vectors, S8 has imaginary modes down to 0.48i THz, which are left out of any sum that meets them. At q = (1/2, 1/2, 0) in the conventional cell's reciprocal axes, interpolation gives 0.48i THz, and a supercell that holds that wave vector gives 0.47 THz. So that mode is an artefact of the interpolation. False softness tends to overstate the atoms' thermal motion, and makes other values that hang on the lowest modes less sure.
In S8 49% of the rms force at 100 K isn't harmonic, so its values at that temperature and above are rough.
Values above room temperature assume that the phase survives. The electrons' heat capacity is left out.

Potential
The potential here is PET-MAD (pet-mad-s v1.6.0), an open one that learned r²SCAN and covers these elements. It has no spin–orbit coupling, and no bar covers that. Fr is given a mass of 223.02, and the heat and damage of radioactive decay are left out.

Wall time and hardware
The relaxation and the phonons at rest, under strain and at each volume, with their tests, in PET-MAD, for S8 (48 atoms in the cell): 948 s on 60 CPU cores, of which the potential used 32.
